# Thermal conductivity of the lattice: Nb5Ag3Cl28, polymorph S4

The nominal charges in Nb5Ag3Cl28 are Nb +5, Ag +1 and Cl -1.

Thermal conductivity of the lattice of polymorph S4, from three-phonon and isotope scattering in the learned potential (phono3py, relaxation times, with the terms between branches)
| T (K) | Mean over directions (W/(m K)) | Share from coherence between branches |
| --- | --- | --- |
| 100 | 0.271 | 43% |
| 200 | 0.263 | 66% |
| 300 | 0.273 | 76% |
| 600 | 0.301 | 87% |
| 900 | 0.326 | 92% |

At 300 K, in W/(m K)
| Mean | Error bar | Along a | Along b | Along c | Mean with 30 nm grains |
| --- | --- | --- | --- | --- | --- |
| 0.273 | ±0.006 | 0.273 | 0.274 | 0.266 | 0.266 |

Sources of the error bar of S4, added in quadrature
| Source | Arithmetic | Change (W/(m K)) |
| --- | --- | --- |
| Mesh | 0.277 − 0.273 | 0.004 |
| Range of the constants | 0.273 − 0.277 | −0.004 |

Diffusivity κ/C and effusivity √(κC) of S4, from the mean conductivity and the harmonic heat capacity
| T (K) | κ (W/(m K)) | C (MJ/(m³ K)) | Diffusivity (mm²/s) | Effusivity (W √s/(m² K)) |
| --- | --- | --- | --- | --- |
| 100 | 0.271 | 1.04 | 0.261 | 530 |
| 300 | 0.273 | 1.52 | 0.180 | 640 |
| 600 | 0.301 | 1.61 | 0.187 | 700 |

The modes of S4 at 300 K, with medians weighted by the heat carried as particles
| Median frequency (THz) | Speed (km/s) | Lifetime (ps) | Mean free path (nm) |
| --- | --- | --- | --- |
| 0.6 | 1.14 | 1.8 | 2.1 |

Anharmonicity of S4
| T (K) | Width ÷ frequency, capped at 100%, mean by heat capacity | Heat capacity in overdamped modes | Anharmonic share of the rms force |
| --- | --- | --- | --- |
| 100 | 3.6% | 0.0% | 19% |
| 300 | 9.1% | 0.0% | 36% |
| 600 | 17.7% | 0.0% | 57% |

Limits and warnings
The bar is the mean's alone, and covers the mesh and the range of the third-order constants, but those constants weren't tested against DFT for S4. It doesn't cover the harmonic supercell's size, four-phonon scattering, the shift of frequencies with temperature or defects, which may matter more.
The formula for the coherence counts beating within one layer, chain or molecular unit as flow, even where no force joins that unit to the next. So it can overstate the conductivity across weak bonds, and with it the mean, which the bar doesn't cover.
In S4 the modes' widths at 300 K average 9% of their frequencies, counting none as over 100%, and modes wider than their frequency hold 0.0% of the heat capacity. The theory takes the widths to be small, so the value is far rougher than its bar.
With the force constants interpolated between the supercell's own wave vectors, S4 has imaginary modes down to 0.21i THz, which are left out of any sum that meets them. At q = (1/8, 1/16, −1/16) in the conventional cell's reciprocal axes, interpolation gives 0.21i THz, and a supercell that holds that wave vector gives 0.23 THz. So that mode is an artefact of the interpolation.
In S4 57% of the rms force at 600 K isn't harmonic, so its values at that temperature and above are rough.
For Ag in S4 67% of the rms force isn't harmonic at 300 K, so that element's motion is rough from there.
No separate long-range electric term is added to the phonons, so the splitting of longitudinal from transverse optical modes is missing at Γ and rough near it.
The values are for a perfect crystal, and assume that the phase survives at each temperature.

Wall time and hardware
The test of anharmonicity, the third-order constants and phono3py's three runs, in the learned potential, for S4 (36 atoms in the cell): 629 s on one H100 and 20 CPU cores, both shared with up to five other calculations.


The terms between branches here have Lorentzian lines, which overstate the pairs of modes that lie far apart in frequency. A rough
  test took the modes as damped oscillators instead, with 16 wave vectors, a small supercell and the widths found before. At 300 K
  it lowers the mean conductivity of S4 by 13%, or 15% in the worst direction. So the values with Lorentzians are probably too
  high by about that much, which their bars don't cover.

